# Local structure and the atoms' vibrations: In2Ni3Si3, polymorph S5

The nominal charges in In2Ni3Si3 are In +3, Ni +2 and Si -4.

Local structure and the atoms' vibrations of polymorph S5: near contacts, from the learned potential's harmonic phonons
| Pair | Contacts in the primitive cell | Mean length (Å) | Static variance (Å²) | Thermal σ² at 20 K (Å²) | At 300 K | Range of lengths (Å) | Range of σ² at 300 K |
| --- | --- | --- | --- | --- | --- | --- | --- |
| Si–Si | 8 | 2.676 | 0.0087 | 0.0045 | 0.0100 | 2.590 to 2.850 | 0.0073 to 0.0212 |
| Si–Ni from 2.31 Å | 32 | 2.370 | 0.0023 | 0.0032 | 0.0068 | 2.309 to 2.470 | 0.0054 to 0.0092 |
| Si–Ni from 2.69 Å | 2 | 2.694 | 0.0000 | 0.0073 | 0.0347 | 2.694 to 2.694 | 0.0347 to 0.0347 |
| In–Si from 2.72 Å | 2 | 2.722 | 0.0000 | 0.0032 | 0.0076 | 2.722 to 2.722 | 0.0076 to 0.0076 |
| In–Si from 2.94 Å | 4 | 2.937 | 0.0000 | 0.0037 | 0.0121 | 2.937 to 2.937 | 0.0121 to 0.0121 |
| In–Si from 3.38 Å | 2 | 3.383 | 0.0000 | 0.0037 | 0.0131 | 3.383 to 3.383 | 0.0131 to 0.0131 |
| Ni–Ni | 10 | 2.507 | 0.0050 | 0.0025 | 0.0057 | 2.386 to 2.598 | 0.0033 to 0.0075 |
| In–Ni | 8 | 2.779 | 0.0063 | 0.0035 | 0.0151 | 2.675 to 2.898 | 0.0079 to 0.0270 |
| In–In from 2.96 Å | 8 | 3.008 | 0.0030 | 0.0027 | 0.0124 | 2.961 to 3.101 | 0.0092 to 0.0170 |
| In–In from 3.33 Å | 4 | 3.331 | 0.0000 | 0.0038 | 0.0238 | 3.331 to 3.331 | 0.0238 to 0.0238 |

The atoms' vibrations in S5, where β is the reduced partition function ratio for a nominal isotope one unit heavier than the element's mean mass
| Element | Kinetic energy at 300 K (meV) | Mean force constant (N/m) | 1000 ln β per mass unit at 300 K | At 600 K |
| --- | --- | --- | --- | --- |
| Si | 45.14 | 148 | 8.46 | 2.18 |
| Ni | 41.95 | 152 | 2.06 | 0.53 |
| In | 39.60 | 76 | 0.28 | 0.07 |

Limits and warnings
The motion is harmonic, so the peaks are symmetric. These values have no error bar of their own.
In S5 46% of the rms force at 600 K isn't harmonic, so its values at that temperature and above are rough.
No separate long-range electric term is added to the phonons, so the splitting of longitudinal from transverse optical modes is missing at Γ and rough near it.
Neutrons are strongly absorbed by natural In, and that absorption is left out.

Wall time and hardware
The phonons, the pair distributions and the neutron spectra together, in the learned potential, for S5 (16 atoms in the cell): 27 s on one H100 and 20 CPU cores, both shared with up to five other calculations.
